# A search under pressure: Yb5Tl3F24

DFT here is VASP in r²SCAN+rVV10.

YbF3 at 5 GPa, as DFT relaxed it:
Pnma; a 6.191, b 6.692, c 4.253, α 90.0, β 90.0, γ 90.0
Yb 4c 0.131 0.750 0.435
F 4c 0.480 0.750 0.585
F 8d 0.667 0.062 0.882
Yb has 9 F at 2.23–2.40 Å.

VASP's OSZICAR for YbF3 at 5 GPa, and the stress from its OUTCAR, to which the script adds a correction for the finite basis (the Pulay stress):
       N       E                     dE             d eps       ncg     rms          rms(c)
DAV:   1    -0.239433979184E+03   -0.23943E+03   -0.99479E-05 25980   0.734E-02    0.720E-02
DAV:   2    -0.239433979705E+03   -0.52154E-06   -0.91285E-06 17020   0.214E-02    0.676E-02
DAV:   3    -0.239433979004E+03    0.70116E-06   -0.15962E-06 13470   0.304E-02    0.506E-02
DAV:   4    -0.239433977510E+03    0.14941E-05   -0.93644E-07 10950   0.584E-02    0.237E-02
DAV:   5    -0.239433977827E+03   -0.31659E-06   -0.11127E-06 10790   0.166E-02
   1 F= -.23943398E+03 E0= -.23943398E+03  d E =-.615007E-49  mag=     4.0000
  in kB      43.46830    42.10639    41.88248     0.00000     0.00000    -0.00000
  external pressure =       42.49 kB  Pullay stress =        0.00 kB

TlF3 at 5 GPa, as DFT relaxed it:
Pnma; a 6.033, b 6.846, c 4.478, α 90.0, β 90.0, γ 90.0
Tl 4c 0.629 0.750 0.452
F 8d 0.170 0.435 0.865
F 4c 0.526 0.250 0.104
Tl has 8 F at 2.19–2.32 Å.

VASP's OSZICAR for TlF3 at 5 GPa, and the stress from its OUTCAR, to which the script adds a correction for the finite basis (the Pulay stress):
       N       E                     dE             d eps       ncg     rms          rms(c)
DAV:   1    -0.276786653809E+03   -0.27679E+03   -0.28014E+00  6382   0.186E+01    0.162E+00
DAV:   2    -0.276764823221E+03    0.21831E-01   -0.25470E-01  8052   0.416E+00    0.793E-01
DAV:   3    -0.276764690978E+03    0.13224E-03   -0.33225E-02  8116   0.165E+00    0.363E-01
DAV:   4    -0.276765099424E+03   -0.40845E-03   -0.50444E-03  8364   0.988E-01    0.118E-01
DAV:   5    -0.276764833624E+03    0.26580E-03   -0.76081E-04  9228   0.344E-01    0.278E-02
DAV:   6    -0.276764840843E+03   -0.72195E-05   -0.11622E-04  8700   0.103E-01    0.105E-02
DAV:   7    -0.276764844134E+03   -0.32908E-05   -0.64822E-06  3668   0.434E-02
   1 F= -.27676484E+03 E0= -.27676484E+03  d E =-.129862E-37
  in kB      45.69203    44.89474    46.19209     0.00000     0.00000     0.00000
  external pressure =       45.59 kB  Pullay stress =        0.00 kB
